# A search for the whole electrode reaction for S9: Rb3Er2Cl3O12

Its self-consistent runs, the preliminary ones and those for corrections included. Energies and band edges depend on the cutoff and k-points, and different programs and functionals share no zero
| Program | Functional | Cutoff (eV) | Cell | Å³/atom | k-points | Energy (eV) | Pressure (GPa) | Largest force (eV/Å) |
| --- | --- | --- | --- | --- | --- | --- | --- | --- |
| VASP | r2scan+rvv10 (spin) | 500 | Rb1Cl1 | 30.487 | 10 | −26.13066 |  | 0.0000 |
| VASP | r2scan+rvv10 | 600 | Rb1Cl1 | 29.433 | 8 | −26.13738 | 0.025 | 0.0000 |
| VASP | r2scan+rvv10 | 600 | Rb1Cl1 | 29.433 | 28 | −26.13756 | 0.069 | 0.0000 |
| VASP | r2scan+rvv10 (spin) | 500 | Rb4Cl4O16 | 16.936 | 6 | −197.04025 |  | 0.1955 |
| VASP | r2scan+rvv10 | 600 | Rb4Cl4O16 | 15.937 | 6 | −197.30579 | −0.002 | 0.0262 |
| VASP | r2scan+rvv10 | 600 | Rb4Cl4O16 | 15.937 | 18 | −197.30600 | −0.077 | 0.0265 |
| VASP | r2scan+rvv10 (spin) | 500 | O8 | 12.975 | 12 | −45.84282 |  | 0.6843 |
| VASP | r2scan+rvv10 (spin) | 600 | O8 | 16.454 | 12 | −46.56325 | 0.070 | 0.0352 |
| VASP | r2scan+rvv10 (spin) | 600 | O8 | 16.393 | 9 | −46.56359 | 0.007 | 0.0042 |
| VASP | r2scan+rvv10 | 500 | O8 | 16.393 | 9 | −40.87265 |  | 0.2181 |
| VASP | r2scan+rvv10 (spin) | 500 | O8 | 16.393 | 9 | −46.54343 |  | 0.1065 |
| VASP | r2scan+rvv10 (spin) | 500 | O8 | 16.393 | 9 | −46.54144 |  | 0.0978 |
| VASP | r2scan+rvv10 (spin) | 500 | O16 | 16.393 | 9 | −93.06973 |  | 0.0946 |
| VASP | r2scan+rvv10 (spin) | 500 | O16 | 16.393 | 10 | −93.08538 |  | 0.0902 |
| VASP | r2scan+rvv10 (spin) | 600 | O8 | 16.393 | 26 | −46.56325 | −0.108 | 0.0045 |
| VASP | r2scan+rvv10 (spin) | 500 | O8 | 12.975 | 24 | −45.84319 |  | 0.6848 |
| VASP | r2scan+rvv10 (spin) | 500 | O8 | 12.975 | 24 | −46.15198 |  | 0.6853 |
| VASP | r2scan+rvv10 (spin) | 500 | O16 | 12.975 | 22 | −92.15458 |  | 0.7489 |
| VASP | r2scan+rvv10 (spin) | 500 | Rb1Cl1 | 36.084 | 8 | −26.12473 |  | 0.0000 |
| VASP | r2scan+rvv10 | 600 | Rb1Cl1 | 35.163 | 8 | −26.12952 | 0.007 | 0.0000 |
| VASP | r2scan+rvv10 | 600 | Rb1Cl1 | 35.163 | 20 | −26.12961 | 0.046 | 0.0000 |
| VASP | r2scan+rvv10 (spin) | 500 | Li2O1 | 7.961 | 16 | −19.90133 |  | 0.0000 |
| VASP | r2scan+rvv10 | 600 | Li2O1 | 7.968 | 10 | −19.90801 | 0.002 | 0.0000 |
| VASP | r2scan+rvv10 | 600 | Li2O1 | 7.968 | 35 | −19.90823 | 0.003 | 0.0000 |
| VASP | r2scan+rvv10 (spin, 4f in the core) | 500 | Li4Er4O8 | 12.066 | 12 | −249.40823 |  | 0.0927 |
| VASP | r2scan+rvv10 (4f in the core) | 600 | Li4Er4O8 | 11.869 | 8 | −249.43094 | 0.142 | 0.0050 |
| VASP | r2scan+rvv10 (4f in the core) | 600 | Li4Er4O8 | 11.869 | 30 | −249.43210 | 0.121 | 0.0048 |
